# A search under pressure: AlAsXeO5

DFT here is VASP in r²SCAN+rVV10.

P1 at 10 GPa, as DFT relaxed it:
P-1; a 4.722, b 9.974, c 10.171, α 68.3, β 89.1, γ 89.1
Al 2i 0.156 0.187 0.437
Al 2i 0.848 0.314 0.067
As 2i 0.342 0.936 0.681
As 2i 0.653 0.567 0.820
Xe 2i 0.751 0.363 0.557
Xe 2i 0.245 0.933 0.133
O 2i 0.752 0.394 0.890
O 2i 0.687 0.916 0.653
O 2i 0.255 0.367 0.350
O 2i 0.249 0.111 0.615
O 2i 0.250 0.261 0.867
O 2i 0.250 0.358 0.752
O 2i 0.206 0.334 0.094
O 2i 0.741 0.137 0.147
O 2i 0.807 0.158 0.406
O 2i 0.304 0.584 0.840
Al has 4 O at 1.73–1.76 Å; As has 4 O at 1.66–1.68 Å; O–O contacts of 1.21 Å.

VASP's OSZICAR for P1 at 10 GPa, and the stress from its OUTCAR, to which the script adds a correction for the finite basis (the Pulay stress):
       N       E                     dE             d eps       ncg     rms          rms(c)
DAV:   1     0.457849991723E+04    0.45785E+04   -0.84747E+04 24328   0.524E+03
DAV:   2     0.900732484261E+03   -0.36778E+04   -0.33030E+04 16368   0.163E+03
DAV:   3    -0.268689686676E+03   -0.11694E+04   -0.10828E+04 19452   0.443E+02
DAV:   4    -0.416257651598E+03   -0.14757E+03   -0.14360E+03 18992   0.169E+02
DAV:   5    -0.423719725034E+03   -0.74621E+01   -0.73531E+01 20088   0.441E+01
DAV:   6    -0.423980396667E+03   -0.26067E+00   -0.25923E+00 20120   0.741E+00    0.352E+01
DAV:   7    -0.347329103948E+03    0.76651E+02   -0.13880E+01 24120   0.296E+01    0.244E+01
DAV:   8    -0.340719829734E+03    0.66093E+01   -0.55002E+01 25432   0.453E+01    0.121E+01
DAV:   9    -0.340679773851E+03    0.40056E-01   -0.46845E+00 20992   0.125E+01    0.853E+00
DAV:  10    -0.340673700666E+03    0.60732E-02   -0.71898E-01 24336   0.681E+00    0.447E+00
DAV:  11    -0.340739038031E+03   -0.65337E-01   -0.35157E-01 20272   0.339E+00    0.771E-01
DAV:  12    -0.340747738627E+03   -0.87006E-02   -0.77709E-02 17616   0.169E+00    0.396E-01
DAV:  13    -0.340747455630E+03    0.28300E-03   -0.13242E-02 21848   0.662E-01    0.244E-01
DAV:  14    -0.340747428021E+03    0.27609E-04   -0.30197E-03 23368   0.376E-01    0.154E-01
DAV:  15    -0.340747475020E+03   -0.46998E-04   -0.11209E-03 20672   0.192E-01    0.619E-02
DAV:  16    -0.340747486716E+03   -0.11696E-04   -0.30434E-04 20128   0.121E-01    0.412E-02
DAV:  17    -0.340747474118E+03    0.12597E-04   -0.93844E-05 18808   0.464E-02    0.158E-02
DAV:  18    -0.340747471570E+03    0.25486E-05   -0.15642E-05 11904   0.279E-02
   1 F= -.34074747E+03 E0= -.34074747E+03  d E =-.689985E-18  mag=     4.0000
  in kB      98.52490    99.00285    98.58183     0.05949    -0.03534    -0.07552
  external pressure =       98.70 kB  Pullay stress =        0.00 kB

P2 at 10 GPa, as DFT relaxed it:
P-1; a 4.712, b 8.353, c 11.318, α 88.9, β 90.0, γ 88.9
Al 2i 0.150 0.118 0.623
Al 2i 0.844 0.876 0.875
As 2i 0.341 0.110 0.873
As 2i 0.651 0.882 0.627
Xe 2i 0.751 0.420 0.598
Xe 2i 0.245 0.567 0.100
O 2i 0.747 0.776 0.748
O 2i 0.689 0.069 0.869
O 2i 0.256 0.217 0.494
O 2i 0.244 0.216 0.752
O 2i 0.246 0.625 0.803
O 2i 0.248 0.609 0.697
O 2i 0.199 0.927 0.878
O 2i 0.742 0.786 0.007
O 2i 0.796 0.063 0.624
O 2i 0.303 0.923 0.628
Al has 4 O at 1.73–1.77 Å; As has 4 O at 1.67–1.69 Å; O–O contacts of 1.21 Å.

VASP's OSZICAR for P2 at 10 GPa, and the stress from its OUTCAR, to which the script adds a correction for the finite basis (the Pulay stress):
       N       E                     dE             d eps       ncg     rms          rms(c)
DAV:   1     0.453548429398E+04    0.45355E+04   -0.85120E+04 16960   0.524E+03
DAV:   2     0.880638171100E+03   -0.36548E+04   -0.32942E+04 11440   0.161E+03
DAV:   3    -0.272822228560E+03   -0.11535E+04   -0.10708E+04 13560   0.441E+02
DAV:   4    -0.416363475405E+03   -0.14354E+03   -0.13985E+03 13128   0.167E+02
DAV:   5    -0.423677127082E+03   -0.73137E+01   -0.72143E+01 14032   0.439E+01
DAV:   6    -0.423928734533E+03   -0.25161E+00   -0.25007E+00 13808   0.721E+00    0.352E+01
DAV:   7    -0.347287247453E+03    0.76641E+02   -0.13894E+01 16768   0.295E+01    0.244E+01
DAV:   8    -0.340729495874E+03    0.65578E+01   -0.55216E+01 17560   0.454E+01    0.121E+01
DAV:   9    -0.340675083991E+03    0.54412E-01   -0.47006E+00 14688   0.125E+01    0.854E+00
DAV:  10    -0.340665938781E+03    0.91452E-02   -0.75851E-01 17016   0.693E+00    0.452E+00
DAV:  11    -0.340731596519E+03   -0.65658E-01   -0.35226E-01 14072   0.338E+00    0.793E-01
DAV:  12    -0.340740613189E+03   -0.90167E-02   -0.77847E-02 12328   0.169E+00    0.398E-01
DAV:  13    -0.340740225144E+03    0.38805E-03   -0.12188E-02 15312   0.625E-01    0.242E-01
DAV:  14    -0.340740215147E+03    0.99969E-05   -0.29532E-03 16456   0.369E-01    0.152E-01
DAV:  15    -0.340740238697E+03   -0.23551E-04   -0.11791E-03 14136   0.194E-01    0.573E-02
DAV:  16    -0.340740245951E+03   -0.72543E-05   -0.29311E-04 13904   0.120E-01    0.382E-02
DAV:  17    -0.340740234537E+03    0.11415E-04   -0.83775E-05 12640   0.425E-02    0.157E-02
DAV:  18    -0.340740232819E+03    0.17178E-05   -0.15461E-05  8096   0.264E-02
   1 F= -.34074023E+03 E0= -.34074023E+03  d E =-.942339E-35  mag=     4.0000
  in kB      97.93274    98.38654    98.39257     0.09950    -0.18550    -0.11996
  external pressure =       98.24 kB  Pullay stress =        0.00 kB

S1 at 10 GPa, as DFT relaxed it:
R-3m; a 5.498, b 5.498, c 52.610, α 90.0, β 90.0, γ 120.0
Al 6c 0.667 0.333 0.270
Al 6c 0.667 0.333 0.127
As 6c 0.000 0.000 0.270
As 6c 0.000 0.000 0.127
Xe 3a 0.000 0.000 0.000
Xe 6c 0.333 0.667 0.313
Xe 3b 0.333 0.667 0.167
O 6c 0.000 0.000 0.239
O 6c 0.333 0.667 0.082
O 18h 0.829 0.658 0.052
O 6c 0.000 0.000 0.095
O 6c 0.333 0.667 0.228
O 18h 0.829 0.659 0.196
Al has 4 O at 1.71–1.72 Å; As has 4 O at 1.65 Å; O–O contacts of 1.21 Å.

VASP's OSZICAR for S1 at 10 GPa, and the stress from its OUTCAR, to which the script adds a correction for the finite basis (the Pulay stress):
       N       E                     dE             d eps       ncg     rms          rms(c)
DAV:   1     0.457055299462E+04    0.45706E+04   -0.85160E+04 19072   0.517E+03
DAV:   2     0.919665947765E+03   -0.36509E+04   -0.32712E+04 12784   0.165E+03
DAV:   3    -0.267858232269E+03   -0.11875E+04   -0.11045E+04 15216   0.444E+02
DAV:   4    -0.417995835398E+03   -0.15014E+03   -0.14621E+03 14712   0.170E+02
DAV:   5    -0.425995662958E+03   -0.79998E+01   -0.78919E+01 15752   0.459E+01
DAV:   6    -0.426272115104E+03   -0.27645E+00   -0.27477E+00 15536   0.749E+00    0.368E+01
DAV:   7    -0.348544964650E+03    0.77727E+02   -0.14395E+01 18576   0.317E+01    0.253E+01
DAV:   8    -0.341086224547E+03    0.74587E+01   -0.62781E+01 19560   0.494E+01    0.124E+01
DAV:   9    -0.341076445138E+03    0.97794E-02   -0.52213E+00 15960   0.126E+01    0.915E+00
DAV:  10    -0.341003010429E+03    0.73435E-01   -0.10575E+00 19416   0.779E+00    0.541E+00
DAV:  11    -0.341097899031E+03   -0.94889E-01   -0.42567E-01 16120   0.422E+00    0.110E+00
DAV:  12    -0.341107538295E+03   -0.96393E-02   -0.81073E-02 14272   0.179E+00    0.594E-01
DAV:  13    -0.341106794594E+03    0.74370E-03   -0.12050E-02 16544   0.584E-01    0.336E-01
DAV:  14    -0.341107142883E+03   -0.34829E-03   -0.42680E-03 18632   0.411E-01    0.193E-01
DAV:  15    -0.341107287646E+03   -0.14476E-03   -0.23099E-03 15904   0.302E-01    0.617E-02
DAV:  16    -0.341107277086E+03    0.10560E-04   -0.40419E-04 15728   0.125E-01    0.423E-02
DAV:  17    -0.341107251900E+03    0.25185E-04   -0.76351E-05 14696   0.544E-02    0.220E-02
DAV:  18    -0.341107243777E+03    0.81236E-05   -0.25407E-05 10864   0.375E-02
   1 F= -.34110724E+03 E0= -.34110724E+03  d E =-.179451E-23  mag=     4.0000
  in kB     100.01532   100.01532   100.51888     0.00000     0.00000     0.00000
  external pressure =      100.18 kB  Pullay stress =        0.00 kB

Xe at 10 GPa, as DFT relaxed it:
P63/mmc; a 3.678, b 3.678, c 6.008, α 90.0, β 90.0, γ 120.0
Xe 2c 0.333 0.667 0.250
Xe has 12 neighbours at 3.68 Å.

VASP's OSZICAR for Xe at 10 GPa, and the stress from its OUTCAR, to which the script adds a correction for the finite basis (the Pulay stress):
       N       E                     dE             d eps       ncg     rms          rms(c)
DAV:   1    -0.460539744378E+02   -0.46054E+02   -0.46608E-01  3872   0.225E+00    0.645E-01
DAV:   2    -0.460538486572E+02    0.12578E-03   -0.58027E-03  5200   0.261E-01    0.410E-01
DAV:   3    -0.460540185760E+02   -0.16992E-03   -0.17601E-03  4160   0.127E-01    0.283E-02
DAV:   4    -0.460540160657E+02    0.25103E-05   -0.72769E-05  5104   0.240E-02    0.208E-02
DAV:   5    -0.460540235734E+02   -0.75077E-05   -0.77793E-06  4560   0.107E-02    0.193E-03
DAV:   6    -0.460540232759E+02    0.29755E-06   -0.77395E-08  4192   0.102E-03
   1 F= -.46054023E+02 E0= -.46054023E+02  d E =-.435632E-15
  in kB      99.79415    99.79415   100.09013    -0.00000    -0.00000     0.00000
  external pressure =       99.89 kB  Pullay stress =        0.00 kB

AlAsO4 at 10 GPa, as DFT relaxed it:
Cmmm; a 5.916, b 6.192, c 2.805, α 90.0, β 90.0, γ 90.0
Al 2c 0.500 0.000 0.500
As 2a 0.000 0.000 0.000
O 4g 0.701 0.000 0.000
O 4j 0.500 0.307 0.500
Al has 6 O at 1.84–1.90 Å; As has 6 O at 1.77–1.84 Å.

VASP's OSZICAR for AlAsO4 at 10 GPa, and the stress from its OUTCAR, to which the script adds a correction for the finite basis (the Pulay stress):
       N       E                     dE             d eps       ncg     rms          rms(c)
DAV:   1    -0.574153095313E+02   -0.57415E+02   -0.13511E+00  7488   0.120E+01    0.156E+00
DAV:   2    -0.574158152579E+02   -0.50573E-03   -0.52307E-02  9072   0.191E+00    0.129E+00
DAV:   3    -0.574155540506E+02    0.26121E-03   -0.37503E-03  8784   0.487E-01    0.618E-01
DAV:   4    -0.574156527401E+02   -0.98689E-04   -0.71953E-04  9488   0.238E-01    0.742E-02
DAV:   5    -0.574156647282E+02   -0.11988E-04   -0.57412E-05  9424   0.858E-02    0.326E-02
DAV:   6    -0.574156739719E+02   -0.92437E-05   -0.56769E-06  9936   0.306E-02    0.154E-02
DAV:   7    -0.574156783644E+02   -0.43925E-05   -0.10112E-06  6848   0.106E-02    0.293E-03
DAV:   8    -0.574156776944E+02    0.66995E-06   -0.29224E-07  6176   0.783E-03
   1 F= -.57415678E+02 E0= -.57415678E+02  d E =-.375663E-18
  in kB      97.66499    97.65698    97.60636     0.00000     0.00000     0.00000
  external pressure =       97.64 kB  Pullay stress =        0.00 kB

O at 10 GPa, as DFT relaxed it:
C2/m; a 4.873, b 2.820, c 3.774, α 90.0, β 122.3, γ 90.0
O 4i 0.527 0.500 0.175
O–O contacts of 1.20 Å.

VASP's OSZICAR for O at 10 GPa, and the stress from its OUTCAR, to which the script adds a correction for the finite basis (the Pulay stress):
       N       E                     dE             d eps       ncg     rms          rms(c)
DAV:   1     0.280736731922E+03    0.28074E+03   -0.13806E+04 25924   0.112E+03
DAV:   2    -0.744260509610E+01   -0.28818E+03   -0.25882E+03 32022   0.581E+02
DAV:   3    -0.309845478680E+02   -0.23542E+02   -0.22857E+02 39283   0.147E+02
DAV:   4    -0.314786034167E+02   -0.49406E+00   -0.49334E+00 35332   0.279E+01
DAV:   5    -0.314907780549E+02   -0.12175E-01   -0.12172E-01 38678   0.430E+00
DAV:   6    -0.314912366871E+02   -0.45863E-03   -0.45858E-03 35927   0.877E-01    0.830E+00
DAV:   7    -0.226824615800E+02    0.88088E+01   -0.14639E+00 38854   0.191E+01    0.612E+00
DAV:   8    -0.228827108798E+02   -0.20025E+00   -0.49293E-01 41112   0.797E+00    0.316E+00
DAV:   9    -0.228184846732E+02    0.64226E-01   -0.25668E-01 41538   0.541E+00    0.148E+00
DAV:  10    -0.228553900035E+02   -0.36905E-01   -0.60703E-02 36164   0.312E+00    0.493E-01
DAV:  11    -0.228576148290E+02   -0.22248E-02   -0.64618E-03 38559   0.895E-01    0.192E-01
DAV:  12    -0.228575314921E+02    0.83337E-04   -0.73318E-04 38868   0.378E-01    0.104E-01
DAV:  13    -0.228578123739E+02   -0.28088E-03   -0.26747E-04 33692   0.184E-01    0.192E-02
DAV:  14    -0.228578184824E+02   -0.61085E-05   -0.15565E-05 37763   0.362E-02    0.116E-02
DAV:  15    -0.228578213016E+02   -0.28192E-05   -0.10569E-05 38257   0.357E-02    0.585E-03
DAV:  16    -0.228578206574E+02    0.64411E-06   -0.73680E-07 21339   0.104E-02
   1 F= -.22857821E+02 E0= -.22857821E+02  d E =-.248876E-10  mag=     4.0000
  in kB      95.30753    92.59696    95.21965    -0.00000    -0.00000     0.08494
  external pressure =       94.37 kB  Pullay stress =        0.00 kB
